# Searches of neighbouring compositions: Na15TaVSbO15

DFT here is VASP in r²SCAN+rVV10. “The potential” is a learned interatomic potential.

Na12Ta2VSbO16, as DFT relaxed it:
P1; a 6.411, b 7.835, c 7.847, α 109.0, β 91.7, γ 91.9
Na 0.878 0.321 0.324
Na 0.627 0.182 0.947
Na 0.380 0.564 0.057
Na 0.379 0.057 0.570
Na 0.125 0.445 0.703
Na 0.629 0.424 0.709
Na 0.375 0.800 0.803
Na 0.125 0.698 0.448
Na 0.874 0.074 0.560
Na 0.872 0.553 0.072
Na 0.628 0.948 0.181
Na 0.628 0.704 0.426
Ta 0.125 0.924 0.191
Ta 0.393 0.325 0.329
V 0.848 0.800 0.798
Sb 0.124 0.186 0.935
O 0.348 0.288 0.830
O 0.101 0.949 0.732
O 0.672 0.915 0.710
O 0.107 0.732 0.958
O 0.348 0.829 0.289
O 0.883 0.614 0.615
O 0.365 0.530 0.532
O 0.149 0.169 0.391
O 0.904 0.836 0.298
O 0.594 0.425 0.210
O 0.148 0.393 0.173
O 0.594 0.204 0.426
O 0.902 0.296 0.836
O 0.339 0.080 0.078
O 0.917 0.047 0.045
O 0.677 0.713 0.920
Na has 6 O at 2.26–2.70 Å; Ta has 5 or 6 O at 1.88–2.20 Å, not counting longer bonds; V has 3 O at 1.71–1.74 Å, and three more beyond the cutoff for a bond; Sb has 6 O at 1.95–2.11 Å.

The relaxation of Na12Ta2VSbO16 on the coarser k-mesh, printed by the script:
step   energy/eV  volume/Å³  force/(eV/Å)  pressure/GPa  cycles
   1  -348.87967    376.797        0.3277        -0.142      12
   2    -348.921    372.179        0.0323        -0.032      12

VASP's OSZICAR for Na12Ta2VSbO16, on the final 4×3×3 k-mesh:
       N       E                     dE             d eps       ncg     rms          rms(c)
DAV:   1    -0.349262405356E+03   -0.34926E+03   -0.61741E+00  9060   0.211E+01    0.517E+01
DAV:   2    -0.349346618048E+03   -0.84213E-01   -0.14944E+00 10755   0.177E+01    0.346E+01
DAV:   3    -0.353313128807E+03   -0.39665E+01   -0.77258E+00 10650   0.456E+01    0.176E+01
DAV:   4    -0.349244464060E+03    0.40687E+01   -0.17828E+00 10380   0.155E+01    0.487E+00
DAV:   5    -0.348925996511E+03    0.31847E+00   -0.87178E-01 11475   0.802E+00    0.113E+00
DAV:   6    -0.348931679566E+03   -0.56831E-02   -0.52004E-02  9075   0.955E-01    0.674E-01
DAV:   7    -0.348935988525E+03   -0.43090E-02   -0.22332E-02 11115   0.200E+00    0.768E-01
DAV:   8    -0.348929507774E+03    0.64808E-02   -0.52409E-03 10275   0.103E+00    0.206E-01
DAV:   9    -0.348929432927E+03    0.74847E-04   -0.83652E-04 10200   0.233E-01    0.681E-02
DAV:  10    -0.348929440704E+03   -0.77768E-05   -0.57100E-05 10155   0.586E-02
   1 F= -.34892944E+03 E0= -.34892944E+03  d E =-.145309E-18

Na3VO4, as DFT relaxed it:
Pmn21; a 7.011, b 6.046, c 5.433, α 90.0, β 90.0, γ 90.0
Na 2a 0.000 0.158 0.485
Na 4b 0.244 0.326 0.988
V 2a 0.000 0.824 0.001
O 2a 0.000 0.095 0.904
O 2a 0.000 0.820 0.315
O 4b 0.203 0.690 0.902
Na has 4 O at 2.21–2.32 Å; V has 4 O at 1.70–1.72 Å.

The relaxation of Na3VO4 on the coarser k-mesh, printed by the script:
step   energy/eV  volume/Å³  force/(eV/Å)  pressure/GPa  cycles
   1  -135.39379    234.163        0.3697          -1.5      11
   2  -135.40334     229.51        0.3609        -0.471      12
   3  -135.41496    230.339        0.0132         0.089      12

VASP's OSZICAR for Na3VO4, on the final 4×4×4 k-mesh:
       N       E                     dE             d eps       ncg     rms          rms(c)
DAV:   1    -0.136822080457E+03   -0.13682E+03   -0.37340E+00  7120   0.372E+01    0.810E+00
DAV:   2    -0.136650070361E+03    0.17201E+00   -0.42700E+00  7408   0.479E+01    0.933E+00
DAV:   3    -0.135415888384E+03    0.12342E+01   -0.12287E+00  7456   0.301E+01    0.100E+00
DAV:   4    -0.135419473666E+03   -0.35853E-02   -0.19629E-01  7216   0.219E+00    0.494E-01
DAV:   5    -0.135416776513E+03    0.26972E-02   -0.99141E-03  7928   0.184E+00    0.235E-01
DAV:   6    -0.135415092156E+03    0.16844E-02   -0.17459E-03  7536   0.537E-01    0.509E-02
DAV:   7    -0.135414902504E+03    0.18965E-03   -0.24680E-04  7520   0.306E-01    0.465E-02
DAV:   8    -0.135414773188E+03    0.12932E-03   -0.39829E-05  5984   0.128E-01    0.137E-02
DAV:   9    -0.135414690842E+03    0.82346E-04   -0.75689E-06  4104   0.458E-02    0.178E-03
DAV:  10    -0.135414688003E+03    0.28391E-05   -0.30083E-06  2776   0.275E-02
   1 F= -.13541469E+03 E0= -.13541469E+03  d E =-.416054E-22

Na3SbO4, as DFT relaxed it:
P2/c; a 5.733, b 6.527, c 5.410, α 90.0, β 109.5, γ 90.0
Na 2e 0.000 0.385 0.750
Na 2f 0.500 0.401 0.250
Na 2f 0.500 0.125 0.750
Sb 2e 0.000 0.867 0.750
O 4g 0.229 0.665 0.961
O 4g 0.198 0.902 0.499
Na has 6 O at 2.26–2.68 Å; Sb has 6 O at 1.94–2.08 Å.

The relaxation of Na3SbO4 on the coarser k-mesh, printed by the script:
step   energy/eV  volume/Å³  force/(eV/Å)  pressure/GPa  cycles
   1  -146.60371    193.797        0.0555        -1.112      15
   2  -146.61975    190.869        0.0161         0.008       9

VASP's OSZICAR for Na3SbO4, on the final 5×4×4 k-mesh:
       N       E                     dE             d eps       ncg     rms          rms(c)
DAV:   1    -0.146678682597E+03   -0.14668E+03   -0.23313E+00  9544   0.188E+01    0.220E+00
DAV:   2    -0.146623357518E+03    0.55325E-01   -0.32145E-01 10776   0.101E+01    0.110E+00
DAV:   3    -0.146621377738E+03    0.19798E-02   -0.44256E-02 10680   0.246E+00    0.944E-01
DAV:   4    -0.146621233699E+03    0.14404E-03   -0.28331E-03 10904   0.608E-01    0.781E-01
DAV:   5    -0.146620232722E+03    0.10010E-02   -0.21518E-03 10584   0.634E-01    0.138E-01
DAV:   6    -0.146620204414E+03    0.28308E-04   -0.72194E-04  9600   0.504E-01    0.330E-02
DAV:   7    -0.146620199800E+03    0.46146E-05   -0.11567E-04 10024   0.190E-01    0.128E-02
DAV:   8    -0.146620193124E+03    0.66752E-05   -0.48610E-06  4528   0.596E-02    0.714E-03
DAV:   9    -0.146620167168E+03    0.25956E-04   -0.21243E-06  4192   0.482E-02    0.468E-03
DAV:  10    -0.146620170464E+03   -0.32963E-05   -0.16827E-06  3920   0.299E-02
   1 F= -.14662017E+03 E0= -.14662017E+03  d E =-.522077E-17

The lowest of them:
P-1; a 5.702, b 11.489, c 12.412, α 85.5, β 87.0, γ 77.7
Na 2i 0.044 0.348 0.862
Na 1h 0.500 0.500 0.500
Na 2i 0.519 0.400 0.729
Na 2i 0.200 0.848 0.221
Na 2i 0.803 0.644 0.787
Na 2i 0.715 0.446 0.086
Na 2i 0.270 0.665 0.660
Na 2i 0.255 0.770 0.440
Na 2i 0.742 0.730 0.559
Na 2i 0.729 0.832 0.337
Na 2i 0.975 0.862 0.865
Na 1f 0.500 0.000 0.500
Na 2i 0.515 0.903 0.730
Na 2i 0.675 0.947 0.105
Ta 2i 0.006 0.946 0.626
V 2i 0.492 0.749 0.006
Sb 2i 0.011 0.450 0.625
O 2i 0.309 0.449 0.344
O 2i 0.809 0.254 0.000
O 2i 0.570 0.869 0.930
O 2i 0.907 0.809 0.703
O 2i 0.655 0.615 0.965
O 2i 0.328 0.848 0.599
O 2i 0.100 0.588 0.523
O 2i 0.671 0.649 0.405
O 2i 0.862 0.493 0.240
O 2i 0.089 0.688 0.296
O 2i 0.312 0.950 0.344
O 2i 0.560 0.766 0.135
O 2i 0.100 0.088 0.522
O 2i 0.875 0.995 0.240
Na has 4 to 6 O at 2.19–2.57 Å; Ta has 6 O at 1.95–2.14 Å; V has 4 O at 1.70–1.73 Å; Sb has 6 O at 1.96–2.09 Å.

The lowest states of the two searches for Na11TaVSbO13, in the potential:
group  atoms  Å³/atom  meV/atom
P1        54    13.07       0.0
P1        27    13.04       2.4
P1        27    13.03       3.2
P1        27    13.06       5.3
P1        54    12.86       7.0
P1        54    12.46      14.6
P1        54    12.45      14.7
P1        54    12.48      15.1
P1        54    12.47      15.3
P1        54    12.49      15.4
P1        54    12.46      15.6
P1        27    12.34      21.3

The lowest of them:
P1; a 8.524, b 8.792, c 10.909, α 101.2, β 107.7, γ 107.4
Na 0.438 0.300 0.594
Na 0.813 0.015 0.860
Na 0.645 0.405 0.411
Na 0.418 0.686 0.668
Na 0.286 0.137 0.281
Na 0.022 0.972 0.409
Na 0.769 0.217 0.661
Na 0.667 0.043 0.341
Na 0.085 0.756 0.591
Na 0.494 0.106 0.809
Na 0.115 0.123 0.714
Na 0.934 0.808 0.100
Na 0.319 0.518 0.357
Na 0.142 0.899 0.919
Na 0.928 0.197 0.181
Na 0.781 0.633 0.780
Na 0.529 0.476 0.915
Na 0.266 0.719 0.158
Na 0.160 0.538 0.846
Na 0.586 0.264 0.096
Na 0.992 0.599 0.299
Na 0.624 0.640 0.218
Ta 0.708 0.789 0.545
Ta 0.207 0.293 0.043
V 0.028 0.328 0.488
V 0.557 0.827 0.011
Sb 0.379 0.922 0.471
Sb 0.876 0.422 0.973
O 0.585 0.583 0.557
O 0.252 0.704 0.478
O 0.859 0.342 0.361
O 0.520 0.806 0.381
O 0.520 0.139 0.457
O 0.185 0.881 0.298
O 0.931 0.154 0.529
O 0.171 0.284 0.418
O 0.606 0.941 0.634
O 0.736 0.930 0.165
O 0.285 0.029 0.595
O 0.824 0.734 0.431
O 0.915 0.869 0.709
O 0.087 0.087 0.057
O 0.754 0.206 0.988
O 0.427 0.937 0.965
O 0.012 0.304 0.880
O 0.014 0.640 0.958
O 0.679 0.375 0.799
O 0.424 0.647 0.027
O 0.629 0.762 0.887
O 0.107 0.445 0.134
O 0.130 0.498 0.633
O 0.783 0.533 0.093
O 0.321 0.248 0.925
O 0.416 0.372 0.207
Na has 4 to 6 O at 2.19–2.77 Å; Ta has 5 O at 1.85–2.08 Å; V has 4 O at 1.70–1.73 Å; Sb has 6 O at 1.93–2.13 Å.

The lowest states of the two searches for Na9TaVSbO12, in the potential:
group  atoms  Å³/atom  meV/atom
P1        24    12.39       0.0
P2        24    12.39       0.0
P1        48    12.36       0.4
P1        48    12.37       3.6
P-1       48    11.89       4.5
P-1       48    11.89       4.5
P-1       48    11.89       4.9
P-1       48    11.89       4.9
P-1       48    11.72       5.1
P1        48    11.87       7.0
P1        48    11.87       7.0
P1        48    11.88       7.1

The lowest of them:
P1; a 5.430, b 5.714, c 10.105, α 89.9, β 90.0, γ 71.6
Na 0.496 0.500 0.996
Na 0.489 0.493 0.655
Na 0.496 0.000 0.873
Na 0.996 0.000 0.025
Na 0.995 0.501 0.841
Na 0.497 0.998 0.504
Na 0.496 0.000 0.166
Na 0.995 0.499 0.496
Na 0.996 0.999 0.341
Ta 0.496 0.499 0.334
V 0.998 0.001 0.727
Sb 0.996 0.500 0.157
O 0.162 0.179 0.652
O 0.769 0.211 0.824
O 0.778 0.720 0.025
O 0.224 0.789 0.825
O 0.837 0.824 0.650
O 0.307 0.716 0.461
O 0.234 0.702 0.180
O 0.749 0.694 0.304
O 0.686 0.281 0.461
O 0.242 0.305 0.304
O 0.757 0.297 0.180
O 0.213 0.281 0.025
Na has 4 or 6 O at 2.21–2.62 Å; Ta has 6 O at 1.85–2.18 Å; V has 4 O at 1.72–1.74 Å; Sb has 6 O at 1.95–2.07 Å.

The lowest states of the two searches for Na12TaVSb2O16, in the potential:
group  atoms  Å³/atom  meV/atom
P1        64    11.86       0.0
P1        64    11.80       0.2
P-1       64    11.86       0.5
P1        64    11.86       0.7
P-1       64    11.86       0.7
P-1       64    11.92       1.1
P1        32    11.80       1.2
P1        64    11.85       1.5
P1        64    11.85       1.6
P1        64    11.84       1.7
P1        64    11.80       2.0
P1        32    11.80       2.5

The lowest of them:
P1; a 7.290, b 8.378, c 13.057, α 78.8, β 76.1, γ 87.0
Na 0.247 0.262 0.245
Na 0.498 0.985 0.134
Na 0.747 0.751 0.999
Na 0.998 0.511 0.874
Na 0.367 0.629 0.196
Na 0.136 0.877 0.808
Na 0.263 0.274 0.758
Na 0.005 0.491 0.126
Na 0.252 0.247 0.002
Na 0.498 0.012 0.867
Na 0.869 0.118 0.191
Na 0.626 0.373 0.806
Na 0.745 0.731 0.751
Na 0.003 0.477 0.625
Na 0.243 0.248 0.501
Na 0.487 0.013 0.382
Na 0.875 0.115 0.683
Na 0.610 0.377 0.313
Na 0.742 0.733 0.243
Na 0.508 0.984 0.622
Na 0.755 0.751 0.499
Na 0.998 0.522 0.373
Na 0.387 0.623 0.691
Na 0.125 0.882 0.314
Ta 0.630 0.374 0.070
Ta 0.872 0.124 0.927
V 0.895 0.154 0.410
V 0.102 0.843 0.590
Sb 0.120 0.874 0.068
Sb 0.378 0.625 0.935
Sb 0.625 0.366 0.563
Sb 0.374 0.632 0.438
O 0.183 0.036 0.141
O 0.057 0.711 0.198
O 0.396 0.799 0.024
O 0.352 0.451 0.073
O 0.148 0.049 0.929
O 0.102 0.700 0.977
O 0.439 0.788 0.805
O 0.313 0.463 0.863
O 0.685 0.535 0.139
O 0.556 0.216 0.195
O 0.894 0.306 0.025
O 0.849 0.944 0.075
O 0.649 0.553 0.924
O 0.608 0.193 0.975
O 0.948 0.283 0.802
O 0.819 0.964 0.858
O 0.690 0.527 0.637
O 0.561 0.203 0.695
O 0.897 0.297 0.518
O 0.872 0.906 0.591
O 0.649 0.553 0.425
O 0.605 0.203 0.474
O 0.928 0.302 0.296
O 0.812 0.992 0.371
O 0.184 0.006 0.629
O 0.068 0.696 0.704
O 0.393 0.795 0.528
O 0.350 0.445 0.576
O 0.125 0.093 0.408
O 0.102 0.702 0.482
O 0.440 0.796 0.306
O 0.310 0.471 0.364
Na has 5 or 6 O at 2.22–2.66 Å; Ta has 6 O at 1.86–2.20 Å; V has 4 O at 1.71–2.02 Å, not counting longer bonds; Sb has 6 O at 1.93–2.13 Å.

The lowest of them:
P1; a 6.001, b 8.761, c 8.860, α 93.8, β 98.9, γ 98.6
Na 0.876 0.982 0.634
Na 0.597 0.269 0.584
Na 0.182 0.044 0.360
Na 0.390 0.750 0.401
Na 0.875 0.656 0.465
Na 0.086 0.373 0.533
Na 0.819 0.458 0.141
Na 0.613 0.749 0.102
Na 0.125 0.519 0.867
Na 0.406 0.238 0.919
Na 0.916 0.131 0.972
Na 0.123 0.842 0.041
Ta 0.370 0.907 0.741
V 0.695 0.069 0.247
V 0.305 0.432 0.255
Sb 0.631 0.597 0.763
O 0.821 0.138 0.432
O 0.606 0.074 0.759
O 0.183 0.875 0.550
O 0.446 0.937 0.237
O 0.610 0.764 0.634
O 0.339 0.291 0.374
O 0.882 0.966 0.171
O 0.171 0.998 0.848
O 0.827 0.631 0.956
O 0.555 0.563 0.264
O 0.179 0.362 0.070
O 0.395 0.424 0.742
O 0.660 0.210 0.128
O 0.402 0.733 0.865
O 0.837 0.500 0.657
O 0.119 0.537 0.331
Na has 5 O at 2.21–2.69 Å; Ta has 4 O at 1.86–1.95 Å, not counting longer bonds; V has 4 O at 1.69–1.74 Å; Sb has 5 O at 1.89–2.20 Å.

The lowest states of the two searches for Na12Ta2VSbO16, in the potential:
group  atoms  Å³/atom  meV/atom
P1        32    11.78       0.0
Cc        64    11.78       0.0
P1        64    11.76       1.2
Cm        64    11.76       1.7
P1        64    11.79       2.0
P1        32    11.85       2.0
P1        64    11.78       2.0
Pc        64    11.85       2.5
P1        64    11.83       2.8
Cm        64    11.84       3.0
Pm        64    11.84       3.1
P1        64    11.84       3.5

The lowest of them:
P1; a 6.433, b 7.869, c 7.884, α 109.0, β 91.8, γ 92.0
Na 0.877 0.317 0.320
Na 0.627 0.183 0.947
Na 0.378 0.562 0.058
Na 0.376 0.060 0.571
Na 0.126 0.444 0.705
Na 0.629 0.423 0.708
Na 0.374 0.801 0.804
Na 0.126 0.700 0.449
Na 0.876 0.074 0.560
Na 0.874 0.553 0.071
Na 0.629 0.948 0.182
Na 0.628 0.703 0.426
Ta 0.126 0.923 0.191
Ta 0.392 0.324 0.328
V 0.849 0.802 0.800
Sb 0.124 0.185 0.935
O 0.346 0.287 0.832
O 0.103 0.952 0.734
O 0.673 0.915 0.710
O 0.109 0.733 0.959
O 0.348 0.831 0.289
O 0.886 0.617 0.618
O 0.362 0.528 0.529
O 0.149 0.168 0.389
O 0.906 0.837 0.296
O 0.592 0.425 0.211
O 0.148 0.390 0.171
O 0.592 0.205 0.425
O 0.905 0.294 0.838
O 0.338 0.081 0.078
O 0.918 0.047 0.044
O 0.678 0.714 0.919
Na has 6 O at 2.26–2.74 Å; Ta has 5 or 6 O at 1.87–2.20 Å, not counting longer bonds; V has 3 O at 1.71–1.74 Å, and three more beyond the cutoff for a bond; Sb has 6 O at 1.94–2.10 Å.
